# The study of a defect for F3-1: Zn5SbSe4SCl3

Its self-consistent runs, the preliminary ones and those for corrections included. Energies and band edges depend on the cutoff and k-points, and different programs and functionals share no zero. A gap that is reported also takes in k-points off these meshes
| Program | Functional | Cutoff (eV) | Cell | Å³/atom | k-points | Energy (eV) | Band edges on its mesh (eV) | Pressure (GPa) | Largest force (eV/Å) |
| --- | --- | --- | --- | --- | --- | --- | --- | --- | --- |
| Our DFT code | r2scan+rvv10 | 500 | Zn5Sb1Se4S1Cl3 | 24.535 | 12 | −49193.58068 | 5.1471 7.1670 | −0.089 | 0.0278 |
| Our DFT code | r2scan+rvv10 | 500 | Zn5Sb1Se4S1Cl3 | 24.516 | 12 | −49193.58105 | 5.1495 7.1832 | 0.002 | 0.0010 |
| Our DFT code | r2scan+rvv10 | 500 | Zn5Sb1Se4S1Cl3 | 24.516 | 39 | −49193.58178 | 5.1822 7.1138 | 0.001 | 0.0020 |
| Our DFT code | r2scan (the frozen core as stored) | 500 | Zn5Sb1Se4S1Cl3 | 24.516 | 12 | −49209.06705 | 5.1622 7.2147 | 0.795 | 0.0409 |
| Our DFT code | r2scan (the frozen core as stored) | 500 | Zn5Sb1Se4S1Cl3 | 24.516 | 39 | −49209.06776 | 5.1940 7.1487 | 0.795 | 0.0417 |
| Our DFT code | r2scan (the frozen core as stored) | 500 | Zn5Sb1Se4S1Cl3 | 24.516 | 39 | −49209.06776 | 5.1940 7.1487 |  |  |
| Our DFT code | hse06 (the frozen core as stored) | 500 | Zn5Sb1Se4S1Cl3 | 24.516 | 12 | −49120.55908 | 4.8511 7.3655 |  |  |
| Our DFT code | r2scan (the frozen core as stored) | 500 | Zn5Sb1Se4S1Cl3 | 24.516 | 24 | −49209.06777 | 5.2194 7.2146 | 0.795 | 0.0416 |
| VASP | r2scan | 330 | Zn5Sb1Se4S1Cl3 | 24.516 | 24 | −166.12623 |  | 0.743 | 0.0339 |
| VASP | r2scan+rvv10 | 330 | Zn5Sb1Se4S1Cl3 | 24.516 | 24 | −162.63643 |  | 0.042 | 0.0884 |
| Our DFT code | r2scan | 500 | Zn5Sb1Se4S1Cl3 | 24.516 | 12 | −49209.07180 | 5.1656 7.2185 | 0.810 | 0.0405 |
| Our DFT code | r2scan | 500 | Zn5Sb1Se4S1Cl3 | 24.516 | 39 | −49209.07250 | 5.1976 7.1528 | 0.810 | 0.0412 |
| Our DFT code | r2scan | 500 | Zn5Sb1Se4S1Cl3 | 24.516 | 12 | −49209.07180 | 5.1656 7.2185 |  |  |
| Our DFT code | r2scan | 500 | Zn5Sb1Se4S1Cl3 | 24.516 | 18 | −49209.07229 | 5.1655 7.2185 |  |  |
| VASP | r2scan+rvv10 | 330 | Cl2 | 764.940 | 1 | −11.49261 |  | −0.016 | 0.2051 |
| VASP | r2scan+rvv10 | 330 | Ga4 | 19.199 | 120 | −44.13438 |  | −0.975 | 0.0070 |
| VASP | r2scan+rvv10 | 330 | S32 | 27.831 | 4 | −251.78277 |  | −1.056 | 0.0614 |
| VASP | r2scan+rvv10 | 330 | Sb2 | 31.584 | 111 | −51.07503 |  | −0.528 | 0.0893 |
| VASP | r2scan+rvv10 | 330 | Zn2 | 14.347 | 150 | −17.12665 |  | −1.318 | 0.0000 |
| Our DFT code | r2scan+rvv10 (spin) | 500 | Zn2Cl4 | 25.103 | 15 | −10988.79342 | 1.1146 5.5656 | −0.757 | 0.0223 |
| Our DFT code | r2scan+rvv10 | 500 | Zn2Cl4 | 23.551 | 10 | −10988.81986 | 1.8049 6.2309 | 0.035 | 0.0135 |
| Our DFT code | r2scan+rvv10 | 500 | Zn2Cl4 | 23.595 | 12 | −10988.82096 | 1.7800 6.2001 | −0.014 | 0.0006 |
| Our DFT code | r2scan+rvv10 | 500 | Zn2Cl4 | 23.595 | 40 | −10988.82108 | 1.7799 6.2000 | −0.014 | 0.0006 |
| Our DFT code | r2scan+rvv10 (spin) | 500 | Zn1S1 | 19.557 | 16 | −4231.74682 | 5.6149 8.2666 | −0.866 | 0.0000 |
| Our DFT code | r2scan+rvv10 | 500 | Zn1S1 | 19.355 | 10 | −4231.74030 | 5.7577 8.4555 | 0.019 | 0.0000 |
| Our DFT code | r2scan+rvv10 | 500 | Zn1S1 | 19.355 | 45 | −4231.75066 | 5.7513 8.4518 | −0.061 | 0.0000 |
| Our DFT code | r2scan+rvv10 (spin) | 500 | Sb8Se12 | 29.116 | 9 | −117704.87108 | 7.1066 8.3732 | −0.899 | 0.0708 |
| Our DFT code | r2scan+rvv10 | 500 | Sb8Se12 | 27.526 | 8 | −117705.09180 | 7.9598 9.1997 | −0.025 | 0.0307 |
| Our DFT code | r2scan+rvv10 | 500 | Sb8Se12 | 27.521 | 8 | −117705.09230 | 7.9673 9.2035 | −0.001 | 0.0018 |
| Our DFT code | r2scan+rvv10 | 500 | Sb8Se12 | 27.521 | 24 | −117704.95407 | 8.0381 9.1645 | 0.094 | 0.0934 |
| Our DFT code | r2scan+rvv10 (spin) | 500 | Zn1Se1 | 22.706 | 16 | −8803.03534 | 6.4872 8.3130 | −0.796 | 0.0000 |
| Our DFT code | r2scan+rvv10 | 500 | Zn1Se1 | 22.454 | 10 | −8803.02539 | 6.6478 8.5192 | 0.007 | 0.0000 |
| Our DFT code | r2scan+rvv10 | 500 | Zn1Se1 | 22.454 | 45 | −8803.04138 | 6.6392 8.5142 | −0.084 | 0.0000 |
| Our DFT code | r2scan+rvv10 (spin) | 500 | Zn1Ga2Se4 | 24.229 | 14 | −32815.35386 | 6.2632 8.2561 | −0.972 | 0.0397 |
| Our DFT code | r2scan+rvv10 | 500 | Zn1Ga2Se4 | 23.712 | 8 | −32815.36044 | 6.5757 8.6385 | 0.008 | 0.0039 |
| Our DFT code | r2scan+rvv10 | 500 | Zn1Ga2Se4 | 23.712 | 39 | −32815.36780 | 6.5748 8.6381 | 0.013 | 0.0071 |

Its other runs
| Program | Run | Functional | Cutoff or basis | Atoms | k-mesh | Charge | Energy (eV) | Levels round the gap (eV) |
| --- | --- | --- | --- | --- | --- | --- | --- | --- |
| VASP | supercell | pbesol | 300 eV | 56 | one point |  | −193.73305 | 1.559 1.743 3.904 4.034 |
| VASP | supercell | pbesol | 300 eV | 56 | one point | +1 | −198.07000 | 1.419 1.589 3.806 3.898 |
| VASP | supercell | pbesol | 300 eV | 56 | one point | +1 | −197.51829 | 1.672 1.863 3.716 4.099 |
| VASP | supercell | pbesol | 300 eV | 56 | one point | +1 | −197.43492 | 1.634 1.833 3.619 4.120 |
| VASP | supercell | pbesol | 300 eV | 56 | one point | -1 | −191.70640 | 1.712 2.697 3.944 4.163 |
| VASP | supercell | pbesol | 300 eV | 56 | one point | -1 | −191.40712 | 1.893 2.471 3.876 3.980 |
| VASP | supercell | pbesol | 300 eV | 56 | one point | -1 | −191.40691 | 1.893 2.465 3.875 3.987 |
| VASP | supercell | pbesol | 300 eV | 56 | one point | -1 | −191.40275 | 1.884 2.471 3.875 3.976 |
| VASP | supercell | pbesol | 300 eV | 56 | one point | -1 | −191.40691 | 1.899 2.472 3.877 3.983 |
| VASP | supercell | pbesol | 300 eV | 56 | one point |  | −194.59938 | 1.617 2.916 3.901 4.006; 1.487 1.644 3.218 3.932 |
| VASP | supercell | pbesol | 300 eV | 56 | one point |  | −194.59751 | 1.600 2.896 3.896 3.992; 1.476 1.628 3.197 3.928 |
| VASP | supercell | pbesol | 300 eV | 56 | one point |  | −194.59799 | 1.620 2.922 3.904 4.019; 1.492 1.647 3.224 3.932 |
| VASP | supercell | r2scan+rvv10 | 330 eV | 56 | one point |  | −650.68574 | 1.314 1.503 4.093 4.105 |
| VASP | supercell | r2scan+rvv10 | 330 eV | 56 | one point | +1 | −655.60024 | 1.228 1.398 3.915 4.023 |
| VASP | supercell | r2scan+rvv10 | 330 eV | 56 | one point | -1 | −649.49923 | 1.521 2.485 4.263 4.308 |
| VASP | supercell | r2scan+rvv10 | 330 eV | 56 | one point |  | −652.27146 | 1.405 2.607 4.090 4.186; 1.307 1.440 3.246 4.146 |
| VASP | supercell | pbesol | 300 eV | 56 | one point |  | −193.72882 | 1.558 1.746 3.907 4.031 |
